# Phonons of Sr3CoCl8 in DFT: Sr6Eu3Mn2CoCl24

Calculated with VASP (r²SCAN+rVV10) and phonopy.

## The displacements

| Run | Atom | Displacement (Å) | Energy above the undisplaced cell (meV) | Restoring force over displacement (eV/Å²) | Electronic steps |
| --- | --- | --- | --- | --- | --- |
| 1 | Cl 1 | 0.0200 0.0000 0.0000 | 0.52 | 4.149 | 28 |
| 2 | Cl 1 | 0.0085 0.0085 0.0160 | 0.31 | 2.083 | 23 |
| 3 | Cl 33 | 0.0200 0.0000 0.0000 | 0.62 | 3.461 | 23 |
| 4 | Cl 33 | 0.0085 0.0085 0.0160 | 0.50 | 2.650 | 24 |
| 5 | Co 65 | 0.0085 0.0085 0.0160 | 1.95 | 9.546 | 23 |
| 6 | Sr 73 | 0.0085 0.0085 0.0160 | 0.78 | 4.063 | 26 |
| 7 | Sr 89 | 0.0085 0.0085 0.0160 | 0.89 | 4.485 | 23 |
| 8 | Cl 1 | −0.0200 0.0000 0.0000 | 1.17 | 4.217 | 25 |
| 9 | Cl 1 | −0.0085 −0.0085 −0.0160 | 0.51 | 2.027 | 23 |
| 10 | Cl 33 | −0.0200 0.0000 0.0000 | 0.80 | 3.497 | 23 |
| 11 | Cl 33 | −0.0085 −0.0085 −0.0160 | 0.55 | 2.572 | 23 |
| 12 | Co 65 | −0.0085 −0.0085 −0.0160 | 2.01 | 10.184 | 23 |
| 13 | Sr 73 | −0.0085 −0.0085 −0.0160 | 0.86 | 4.140 | 25 |
| 14 | Sr 89 | −0.0085 −0.0085 −0.0160 | 0.90 | 4.512 | 24 |

## The run that the report quotes

```
DAV:  17    -0.118100144194E+04   -0.13283E-02   -0.80894E-03  3760   0.499E-01    0.306E-01
DAV:  18    -0.118100274122E+04   -0.12993E-02   -0.24725E-03  3768   0.256E-01    0.234E-01
DAV:  19    -0.118100277650E+04   -0.35274E-04   -0.23561E-04  3704   0.733E-02    0.128E-01
DAV:  20    -0.118100281638E+04   -0.39884E-04   -0.12958E-04  3208   0.368E-02    0.642E-02
DAV:  21    -0.118100287070E+04   -0.54319E-04   -0.79266E-05  3080   0.890E-02    0.232E-02
DAV:  22    -0.118100287501E+04   -0.43163E-05   -0.33637E-05  2208   0.336E-02    0.137E-02
DAV:  23    -0.118100287471E+04    0.30706E-06   -0.72316E-06  1840   0.204E-02
   1 F= -.11810029E+04 E0= -.11810029E+04  d E =-.639659E-53  mag=    24.0000
```

```
  FREE ENERGIE OF THE ION-ELECTRON SYSTEM (eV)
  ---------------------------------------------------
  free  energy   TOTEN  =     -1181.00287471 eV

  energy  without entropy=    -1181.00287471  energy(sigma->0) =    -1181.00287471
 POSITION                                       TOTAL-FORCE (eV/Angst)
 -----------------------------------------------------------------------------------
      4.68444     15.11847      5.04755         0.017332      0.017332     -0.019974
     11.64046     15.11847      5.04755         0.016877      0.015498     -0.012404
      4.68444      8.16245      5.04755         0.015498      0.016877     -0.012404
     11.64046      8.16245      5.04755         0.016595      0.016595     -0.011816
     16.18362      5.74959      5.04755        -0.016673     -0.015659     -0.011893
      9.22760      5.74959      5.04755        -0.015848     -0.015848     -0.011368
     16.18362     12.70561      5.04755        -0.077279     -0.077279     -0.086464
      9.22760     12.70561      5.04755        -0.015659     -0.016673     -0.011893
      5.74959      4.68444      5.04755        -0.016948      0.015542     -0.012481
     12.70561      4.68444      5.04755        -0.015808      0.015910     -0.011916
      5.74959     11.64046      5.04755        -0.020244      0.016895     -0.015218
     12.70561     11.64046      5.04755        -0.012911      0.017397     -0.012126
     15.11847     16.18362      5.04755         0.016895     -0.020244     -0.015218
      8.16245     16.18362      5.04755         0.015542     -0.016948     -0.012481
     15.11847      9.22760      5.04755         0.017397     -0.012911     -0.012126
      8.16245      9.22760      5.04755         0.015910     -0.015808     -0.011916
      4.68444      5.74959      8.06801         0.015894     -0.015210      0.011206
     11.64046      5.74959      8.06801         0.015956     -0.015823      0.011668
      4.68444     12.70561      8.06801        -0.017037      0.008266     -0.027446
     11.64046     12.70561      8.06801         0.016482     -0.016006      0.010745
     15.11847      4.68444      8.06801         0.014859      0.017726      0.010849
      8.16245      4.68444      8.06801         0.016896      0.016896      0.012109
     15.11847     11.64046      8.06801         0.015444      0.015444      0.005929
      8.16245     11.64046      8.06801         0.017726      0.014859      0.010849
      5.74959     16.18362      8.06801        -0.011880     -0.011880      0.009655
     12.70561     16.18362      8.06801        -0.018089     -0.014877      0.010789
      5.74959      9.22760      8.06801        -0.014877     -0.018089      0.010789
     12.70561      9.22760      8.06801        -0.015314     -0.015314      0.010569
     16.18362     15.11847      8.06801         0.008266     -0.017037     -0.027446
      9.22760     15.11847      8.06801        -0.015210      0.015894      0.011206
     16.18362      8.16245      8.06801        -0.016006      0.016482      0.010745
      9.22760      8.16245      8.06801        -0.015823      0.015956      0.011668
     19.05701     15.57900     11.37452         0.005420      0.005420     -0.000439
     12.10099     15.57900     11.37452         0.003508      0.004947     -0.001858
     19.05701      8.62298     11.37452         0.004947      0.003508     -0.001858
     12.10099      8.62298     11.37452         0.003779      0.003779     -0.002313
     15.72310     19.20111     11.37452        -0.004663     -0.003890     -0.001977
      8.76708     19.20111     11.37452        -0.004410     -0.004410     -0.000988
     15.72310     12.24509     11.37452        -0.005203     -0.005203     -0.002106
      8.76708     12.24509     11.37452        -0.003890     -0.004663     -0.001977
     19.20111     19.05701     11.37452        -0.003407      0.004767     -0.001402
     12.24509     19.05701     11.37452        -0.005200      0.004463     -0.001836
     19.20111     12.10099     11.37452        -0.003702      0.003755     -0.000315
     12.24509     12.10099     11.37452        -0.005138      0.003917     -0.002420
     15.57900     15.72310     11.37452         0.003755     -0.003702     -0.000315
      8.62298     15.72310     11.37452         0.004767     -0.003407     -0.001402
     15.57900      8.76708     11.37452         0.003917     -0.005138     -0.002420
      8.62298      8.76708     11.37452         0.004463     -0.005200     -0.001836
      5.14497      5.28907      1.74104         0.003973     -0.004336      0.002950
     12.10099      5.28907      1.74104         0.004910     -0.004365      0.003339
      5.14497     12.24509      1.74104         0.002362     -0.004461      0.003781
     12.10099     12.24509      1.74104         0.005977     -0.004053      0.003428
      1.66695      5.14497      1.74104         0.004429      0.004285      0.002979
      8.62298      5.14497      1.74104         0.004303      0.004303      0.003208
      1.66695     12.10099      1.74104         0.005170      0.005170      0.007206
      8.62298     12.10099      1.74104         0.004285      0.004429      0.002979
      5.28907      1.81106      1.74104        -0.005028     -0.005028      0.002288
     12.24509      1.81106      1.74104        -0.003185     -0.005756      0.003376
      5.28907      8.76708      1.74104        -0.005756     -0.003185      0.003376
     12.24509      8.76708      1.74104        -0.003601     -0.003601      0.003119
      1.81106      1.66695      1.74104        -0.004461      0.002362      0.003781
      8.76708      1.66695      1.74104        -0.004336      0.003973      0.002950
      1.81106      8.62298      1.74104        -0.004053      0.005977      0.003428
      8.76708      8.62298      1.74104        -0.004365      0.004910      0.003339
      3.46952     13.90356      6.54178         0.067858      0.067858      0.182620
     10.43403     13.91204      6.55778        -0.003469     -0.002100      0.002046
      3.47801      6.95602      6.55778        -0.002100     -0.003469      0.002046
     10.43403      6.95602      6.55778        -0.003163     -0.003163      0.001159
     13.91204      3.47801      6.55778         0.003576      0.001950      0.004472
      6.95602      3.47801      6.55778         0.000771      0.000771      0.005247
     13.91204     10.43403      6.55778        -0.000529     -0.000529      0.003636
      6.95602     10.43403      6.55778         0.001950      0.003576      0.004472
     17.39005     17.39005      9.66001        -0.000271     -0.006854     -0.001042
     10.43403     17.39005      9.66001        -0.000449     -0.000690      0.003141
     17.39005     10.43403      9.66001         0.004766      0.005756      0.001516
     10.43403     10.43403      9.66001        -0.001186      0.000593      0.003717
     13.91204     13.91204      9.66001         0.005756      0.004766      0.001516
      6.95602     13.91204      9.66001        -0.006854     -0.000271     -0.001042
     13.91204      6.95602      9.66001         0.000593     -0.001186      0.003717
      6.95602      6.95602      9.66001        -0.000690     -0.000449      0.003141
      3.47801      3.47801      3.45554         0.000848      0.002151     -0.004040
     10.43403      3.47801      3.45554        -0.000557      0.000442     -0.003676
      3.47801     10.43403      3.45554         0.005781     -0.010248     -0.010528
     10.43403     10.43403      3.45554        -0.001255     -0.000941     -0.004615
     13.91204     13.91204      3.45554        -0.010248      0.005781     -0.010528
      6.95602     13.91204      3.45554         0.002151      0.000848     -0.004040
     13.91204      6.95602      3.45554        -0.000941     -0.001255     -0.004615
      6.95602      6.95602      3.45554         0.000442     -0.000557     -0.003676
      3.47801      0.00000      0.00000         0.000518      0.000518     -0.002723
     10.43403      0.00000      0.00000         0.000058     -0.000180     -0.001575
      3.47801      6.95602      0.00000        -0.000180      0.000058     -0.001575
     10.43403      6.95602      0.00000         0.000379      0.000379     -0.002839
      0.00000      3.47801      0.00000        -0.001144      0.001131     -0.002034
      6.95602      3.47801      0.00000         0.000654      0.000654     -0.000792
      0.00000     10.43403      0.00000        -0.001728     -0.001728     -0.003328
      6.95602     10.43403      0.00000         0.001131     -0.001144     -0.002034
 -----------------------------------------------------------------------------------
    total drift:                                0.003006      0.003006      0.001227
```

## Frequencies at the wave vectors that the supercell holds, in THz

(0.500, 0.500, 0.000): 1.27 1.27 1.71 1.71 1.85 1.85 2.01 2.01 2.10 2.10 2.11 2.11 2.27 2.27 2.47 2.47 2.61 2.61 3.07 3.07 3.61 3.61 3.66 3.66 3.68 3.68 3.92 3.92 4.00 4.00 4.21 4.21 4.25 4.25 4.35 4.35 4.58 4.58 4.60 4.60 4.70 4.70 4.74 4.74 4.94 4.94 5.00 5.00 5.06 5.06 5.07 5.07 5.16 5.16 5.53 5.53 5.63 5.63 5.79 5.79 5.94 5.94 6.17 6.17 8.44 8.44 8.69 8.69 8.94 8.94 9.59 9.59

(0.500, 0.000, 0.500): 1.52 1.52 1.64 1.64 1.67 1.67 1.68 1.68 2.16 2.16 2.35 2.35 2.39 2.39 2.53 2.53 2.84 2.84 3.02 3.02 3.17 3.17 3.23 3.23 3.51 3.51 3.59 3.59 3.60 3.60 3.71 3.71 3.96 3.96 4.05 4.05 4.30 4.30 4.52 4.52 4.53 4.53 4.63 4.63 4.66 4.66 4.84 4.84 5.15 5.15 5.23 5.23 5.52 5.52 5.89 5.89 5.95 5.95 6.10 6.10 6.21 6.21 6.49 6.49 8.42 8.42 8.74 8.74 8.95 8.95 9.63 9.63

Further known sources of error: the electrons' incomplete convergence; the phonons' missing dipole–dipole term.
